# Charges and bonding: Ca2Sn5I2O6, polymorph S5

Calculated with VASP (r²SCAN+rVV10, r²SCAN and HSE06).

The nominal charges in Ca2Sn5I2O6 are Ca +2, Sn +2, I -1 and O -2.

Charges and bonding of Ca2Sn5I2O6 in polymorph S5
Structure: S5 (P1), 15 atoms
Method: Bader basins of the density in r²SCAN with rVV10, by critic2

Bader charges (e) and basin volumes (Å³), as each element's mean (± is the change with lighter settings and to HSE06, and at least 0.01)
Ca: +1.59 ± 0.02, nominal charge +2, volume 12.8
Sn: +1.26 ± 0.02, nominal charge +2, volume 23.8, sites from +1.15 to +1.39
I: -0.67 ± 0.01, nominal charge -1, volume 43.5
O: -1.36 ± 0.02, nominal charge -2, volume 15.0, sites from -1.37 to -1.34
Nominal charges are assumed with the formula, for every polymorph alike, and need not be this structure's oxidation states

Hirshfeld charges (e), as each element's mean
Ca +0.26, Sn +0.36, I -0.06, O -0.37

Least density on the line between neighbours (e/Å³), as a mean, with their mean distance and the ELF there
Sn–O: 0.60 at 2.12 Å, ELF 0.27
Ca–O: 0.25 at 2.39 Å, ELF 0.08
Sn–Sn: 0.22 at 3.15 Å, ELF 0.56
Sn–I: 0.15 at 3.37 Å, ELF 0.23
Ca–I: 0.08 at 3.41 Å, ELF 0.04

Range of the smooth density's electrostatic energy at the nuclei, among each element's sites (eV; not core levels: no exchange, correlation or one-centre terms)
Ca 0.12, Sn 0.30, I 0.07, O 0.49

Wall time and hardware
Rough PBE steps, only to start the orbitals (for the charges), in VASP at 600 eV, 15 atoms of S5 (P1), 19 k-points, 84 bands: 104 s on 16 CPU cores (Intel(R) Xeon(R) Processor)
r²SCAN+rVV10, self-consistent (for the charges), in VASP at 600 eV, 15 atoms of S5 (P1), 19 k-points, 84 bands: 277 s on 16 CPU cores (Intel(R) Xeon(R) Processor)
r²SCAN+rVV10, ELF of converged orbitals (for the charges), in VASP at 600 eV, 15 atoms of S5 (P1), 19 k-points, 84 bands: 7 s on 16 CPU cores (Intel(R) Xeon(R) Processor)
Rough PBE steps, only to start the orbitals (for the charges' error bars), in VASP at 500 eV, 15 atoms of S5 (P1), 8 k-points, 84 bands: 33 s on 16 CPU cores (AMD EPYC)
r²SCAN, self-consistent (for the charges' error bars), in VASP at 500 eV, 15 atoms of S5 (P1), 8 k-points, 84 bands: 75 s on 16 CPU cores (AMD EPYC)
HSE06, self-consistent from converged r²SCAN orbitals (for the charges' error bars), in VASP at 500 eV, 15 atoms of S5 (P1), 8 k-points, 80 bands: 742 s on 16 CPU cores (AMD EPYC)
Bader basins in critic2, 15 atoms of S5 (P1), grid 90×120×120: 4.2 s with 16 CPU threads (Intel(R) Xeon(R) Processor)
Hirshfeld charges in critic2, 15 atoms of S5 (P1), grid 90×120×120: 14.2 s with 16 CPU threads (Intel(R) Xeon(R) Processor)
